# A search for the first reaction for F1-1: K2Na2Ca10Ag3HgCl28

Its self-consistent runs, the preliminary ones and those for corrections included. Energies and band edges depend on the cutoff and k-points, and different programs and functionals share no zero
| Program | Functional | Cutoff (eV) | Cell | Å³/atom | k-points | Energy (eV) | Pressure (GPa) | Largest force (eV/Å) |
| --- | --- | --- | --- | --- | --- | --- | --- | --- |
| VASP | r2scan+rvv10 (spin) | 500 | Ag1Cl1 | 21.444 | 10 | −25.80402 |  | 0.0000 |
| VASP | r2scan+rvv10 | 600 | Ag1Cl1 | 20.829 | 8 | −25.82017 | 0.029 | 0.0000 |
| VASP | r2scan+rvv10 | 600 | Ag1Cl1 | 20.829 | 29 | −25.83056 | 0.046 | 0.0000 |
| VASP | r2scan+rvv10 (spin) | 500 | Ca4Cl8 | 27.810 | 8 | −126.04360 |  | 0.0229 |
| VASP | r2scan+rvv10 | 600 | Ca4Cl8 | 27.161 | 6 | −126.08878 | 0.046 | 0.0058 |
| VASP | r2scan+rvv10 | 600 | Ca4Cl8 | 27.161 | 20 | −126.09356 | 0.093 | 0.0058 |
| VASP | r2scan+rvv10 (spin) | 500 | Hg2Cl2 | 28.271 | 12 | −111.72820 |  | 0.0287 |
| VASP | r2scan+rvv10 | 600 | Hg2Cl2 | 26.911 | 8 | −111.76092 | −0.021 | 0.0008 |
| VASP | r2scan+rvv10 | 600 | Hg2Cl2 | 26.911 | 27 | −111.76523 | 0.081 | 0.0091 |
| VASP | r2scan+rvv10 (spin) | 500 | Na1Cl1 | 21.943 | 10 | −13.30872 |  | 0.0000 |
| VASP | r2scan+rvv10 | 600 | Na1Cl1 | 21.407 | 8 | −13.31157 | 0.001 | 0.0000 |
| VASP | r2scan+rvv10 | 600 | Na1Cl1 | 21.407 | 22 | −13.31332 | 0.087 | 0.0000 |
| VASP | r2scan+rvv10 (spin) | 500 | K4Ca8Cl20 | 24.955 | 5 | −326.78875 |  | 0.0339 |
| VASP | r2scan+rvv10 | 600 | K4Ca8Cl20 | 24.210 | 4 | −326.92789 | 0.021 | 0.0173 |
| VASP | r2scan+rvv10 | 600 | K4Ca8Cl20 | 24.210 | 12 | −326.93379 | 0.091 | 0.0182 |
| VASP | r2scan+rvv10 (spin) | 500 | Ag2Cl2 | 21.457 | 22 | −51.61039 |  | 0.0165 |
| VASP | r2scan+rvv10 | 600 | Ag2Cl2 | 20.805 | 14 | −51.65873 | 0.026 | 0.0067 |
| VASP | r2scan+rvv10 | 600 | Ag2Cl2 | 20.805 | 74 | −51.66153 | 0.107 | 0.0050 |
| VASP | r2scan+rvv10 (spin) | 500 | Cl16Ca8 | 25.134 | 5 | −252.26196 |  | 0.0472 |
| VASP | r2scan+rvv10 | 600 | Cl16Ca8 | 24.484 | 5 | −252.37546 | 0.020 | 0.0044 |
| VASP | r2scan+rvv10 | 600 | Cl16Ca8 | 24.484 | 16 | −252.37615 | 0.073 | 0.0047 |
| VASP | r2scan+rvv10 (spin) | 500 | Ca2Cl4 | 28.445 | 10 | −62.99577 |  | 0.0089 |
| VASP | r2scan+rvv10 | 600 | Ca2Cl4 | 27.323 | 10 | −63.03186 | 0.008 | 0.0036 |
| VASP | r2scan+rvv10 | 600 | Ca2Cl4 | 27.323 | 35 | −63.03462 | 0.057 | 0.0029 |
| VASP | r2scan+rvv10 | 600 | O1H2 | 650.000 | 1 | −15.06425 | −0.002 | 0.0013 |
| VASP | r2scan+rvv10 | 600 | O1H2 | 650.000 | 1 | −15.06426 | −0.002 | 0.0012 |
| VASP | r2scan+rvv10 (spin) | 500 | H24O12 | 7.553 | 6 | −189.25167 |  | 0.1471 |
| VASP | r2scan+rvv10 | 600 | H24O12 | 7.623 | 6 | −189.36404 | 0.038 | 0.0119 |
| VASP | r2scan+rvv10 | 600 | H24O12 | 7.623 | 16 | −189.36397 | −0.233 | 0.0119 |
| VASP | r2scan+rvv10 (spin) | 500 | H24O12 | 7.799 | 6 | −189.14530 |  | 0.1302 |
| VASP | r2scan+rvv10 | 600 | H24O12 | 7.701 | 6 | −189.29031 | 0.011 | 0.0062 |
| VASP | r2scan+rvv10 | 600 | H24O12 | 7.701 | 18 | −189.29003 | −0.193 | 0.0065 |
| VASP | r2scan+rvv10 (spin) | 500 | H8O4 | 6.227 | 12 | −63.04217 |  | 0.1829 |
| VASP | r2scan+rvv10 | 600 | H8O4 | 6.064 | 12 | −63.09340 | 0.126 | 0.0226 |
| VASP | r2scan+rvv10 | 600 | H8O4 | 6.064 | 40 | −63.09294 | −0.169 | 0.0225 |
| VASP | r2scan+rvv10 (spin) | 500 | Ca4H8Cl8O4 | 15.551 | 8 | −189.78083 |  | 0.2006 |
| VASP | r2scan+rvv10 | 600 | Ca4H8Cl8O4 | 14.889 | 6 | −189.92994 | −0.002 | 0.0283 |
| VASP | r2scan+rvv10 | 600 | Ca4H8Cl8O4 | 14.889 | 20 | −189.93058 | 0.007 | 0.0271 |
| VASP | r2scan+rvv10 (spin) | 500 | Na3Ag1Cl4 | 21.967 | 8 | −65.69444 |  | 0.0060 |
| VASP | r2scan+rvv10 | 600 | Na3Ag1Cl4 | 21.201 | 5 | −65.72911 | 0.034 | 0.0009 |
| VASP | r2scan+rvv10 | 600 | Na3Ag1Cl4 | 21.201 | 20 | −65.74154 | 0.103 | 0.0002 |
| VASP | r2scan+rvv10 (spin) | 500 | K2Ca2Cl6 | 27.754 | 10 | −100.28597 |  | 0.0162 |
| VASP | r2scan+rvv10 | 600 | K2Ca2Cl6 | 26.812 | 6 | −100.33103 | 0.031 | 0.0025 |
| VASP | r2scan+rvv10 | 600 | K2Ca2Cl6 | 26.812 | 28 | −100.33261 | 0.082 | 0.0024 |
| VASP | r2scan+rvv10 (spin) | 500 | Ca2H8Cl4O4 | 12.286 | 10 | −126.77260 |  | 0.1882 |
| VASP | r2scan+rvv10 | 600 | Ca2H8Cl4O4 | 11.953 | 8 | −126.85271 | 0.029 | 0.0083 |
| VASP | r2scan+rvv10 | 600 | Ca2H8Cl4O4 | 11.953 | 32 | −126.85309 | −0.029 | 0.0080 |
